# A comparison of methods: Mn2Zn3Cu2Ni2Cl18

The nominal charges in Mn2Zn3Cu2Ni2Cl18 are Mn +2, Zn +2, Cu +2, Ni +2 and Cl -1.

VASP's OUTCAR for polymorph F2, relaxed in r2SCAN+D3(BJ)
  FREE ENERGIE OF THE ION-ELECTRON SYSTEM (eV)
  ---------------------------------------------------
  free  energy   TOTEN  =      -502.2557200488 eV
  energy  without entropy=     -502.2557200488  energy(sigma->0) =     -502.25572005
 Edisp (eV)   -6.21755
  in kB      -4.18541    -4.15040    -3.95555    -0.06010    -0.07051     0.08733
  external pressure =       -4.10 kB  Pullay stress =        0.00 kB
 VOLUME and BASIS-vectors are now :
 -----------------------------------------------------------------------------
  energy-cutoff  :      600.00
  volume of cell :     1136.39
      direct lattice vectors                 reciprocal lattice vectors
     6.237478548  0.000556346 -0.001819553     0.160321256 -0.031309474 -0.009356633
     2.332944799 11.951615665 -0.019041315    -0.000013157  0.083642153 -0.019527756
     1.584136413  3.557839621 15.238029188     0.000019127  0.000100780  0.065599765
  length of vectors
     6.237478838 12.177196353 15.727849328     0.163617648  0.085891461  0.065599846

VASP's OUTCAR for polymorph F2, relaxed in r2SCAN+D4
  FREE ENERGIE OF THE ION-ELECTRON SYSTEM (eV)
  ---------------------------------------------------
  free  energy   TOTEN  =      -501.1448882449 eV
  energy  without entropy=     -501.1448882449  energy(sigma->0) =     -501.14488824
  Edisp (eV):   -5.02597
  in kB      -4.81769    -4.72393    -4.42594    -0.06335    -0.14494     0.10654
  external pressure =       -4.66 kB  Pullay stress =        0.00 kB
 VOLUME and BASIS-vectors are now :
 -----------------------------------------------------------------------------
  energy-cutoff  :      600.00
  volume of cell :     1153.68
      direct lattice vectors                 reciprocal lattice vectors
     6.253837921  0.003351361 -0.007346179     0.159907716 -0.031295899 -0.009249541
     2.344415034 11.998150161 -0.065175699    -0.000066999  0.083255763 -0.019055035
     1.576420331  3.516046877 15.356862585     0.000076210  0.000338373  0.065032172
  length of vectors
     6.253843133 12.225225438 15.832906087     0.163203752  0.085408553  0.065033097

VASP's OUTCAR for polymorph F1, relaxed in r2SCAN+D3(BJ)
  FREE ENERGIE OF THE ION-ELECTRON SYSTEM (eV)
  ---------------------------------------------------
  free  energy   TOTEN  =      -502.2676069921 eV
  energy  without entropy=     -502.2676069921  energy(sigma->0) =     -502.26760699
 Edisp (eV)   -6.22516
  in kB      -3.56841    -3.54704    -3.61185     0.03684     0.06019     0.02219
  external pressure =       -3.58 kB  Pullay stress =        0.00 kB
 VOLUME and BASIS-vectors are now :
 -----------------------------------------------------------------------------
  energy-cutoff  :      600.00
  volume of cell :     1135.49
      direct lattice vectors                 reciprocal lattice vectors
     8.385962796  0.009249689  0.007612691     0.119289231 -0.023030477 -0.018657229
     1.608746515  8.323310310  0.011594742    -0.000109612  0.120200939 -0.025302547
     3.208156992  3.429600914 16.278582232    -0.000055708 -0.000074845  0.061457158
  length of vectors
     8.385971352  8.477363641 16.942451806     0.122916296  0.122835242  0.061457229

VASP's OUTCAR for polymorph F1, relaxed in r2SCAN+D4
  FREE ENERGIE OF THE ION-ELECTRON SYSTEM (eV)
  ---------------------------------------------------
  free  energy   TOTEN  =      -501.1584044899 eV
  energy  without entropy=     -501.1584044899  energy(sigma->0) =     -501.15840449
  Edisp (eV):   -5.05572
  in kB      -3.69535    -3.72429    -3.78332     0.05586     0.06976     0.03966
  external pressure =       -3.73 kB  Pullay stress =        0.00 kB
 VOLUME and BASIS-vectors are now :
 -----------------------------------------------------------------------------
  energy-cutoff  :      600.00
  volume of cell :     1147.11
      direct lattice vectors                 reciprocal lattice vectors
     8.417645510  0.026148711  0.021469008     0.118917798 -0.023146918 -0.018753070
     1.631574016  8.356784562  0.031428739    -0.000307228  0.119819051 -0.025477584
     3.254004088  3.482045850 16.336545097    -0.000155687 -0.000200093  0.061286112
  length of vectors
     8.417713502  8.514626813 17.017517199     0.122592415  0.122498190  0.061286637

VASP's OUTCAR for polymorph F3, relaxed in r2SCAN+D3(BJ)
  FREE ENERGIE OF THE ION-ELECTRON SYSTEM (eV)
  ---------------------------------------------------
  free  energy   TOTEN  =      -502.0811374315 eV
  energy  without entropy=     -502.0811374297  energy(sigma->0) =     -502.08113743
 Edisp (eV)   -6.23515
  in kB      -3.55017    -3.66193    -3.47245     0.00554     0.01701     0.01306
  external pressure =       -3.56 kB  Pullay stress =        0.00 kB
 VOLUME and BASIS-vectors are now :
 -----------------------------------------------------------------------------
  energy-cutoff  :      600.00
  volume of cell :     1133.38
      direct lattice vectors                 reciprocal lattice vectors
    10.459065245  0.000240684  0.000918894     0.095605556  0.053399463  0.046147158
    -5.222848324  9.348846604  0.002382143    -0.000005548  0.106953016  0.035128983
    -3.467821589 -3.806785809 11.589518254    -0.000007579 -0.000026217  0.086273984
  length of vectors
    10.459065288 10.708832014 12.682047868     0.118833855  0.112574390  0.086273988

VASP's OUTCAR for polymorph F3, relaxed in r2SCAN+D4
  FREE ENERGIE OF THE ION-ELECTRON SYSTEM (eV)
  ---------------------------------------------------
  free  energy   TOTEN  =      -500.9666393226 eV
  energy  without entropy=     -500.9666393226  energy(sigma->0) =     -500.96663932
  Edisp (eV):   -5.07644
  in kB      -2.89959    -2.93685    -3.08738     0.00753     0.07679    -0.01092
  external pressure =       -2.97 kB  Pullay stress =        0.00 kB
 VOLUME and BASIS-vectors are now :
 -----------------------------------------------------------------------------
  energy-cutoff  :      600.00
  volume of cell :     1141.75
      direct lattice vectors                 reciprocal lattice vectors
    10.466355224  0.000509830 -0.000247968     0.095542734  0.053333371  0.045895741
    -5.226248536  9.358967413  0.004026282    -0.000004377  0.106831927  0.034922113
    -3.471625480 -3.809741948 11.654130875     0.000002034 -0.000035774  0.085795396
  length of vectors
    10.466355240 10.719326518 12.743040596     0.118656148  0.112394905  0.085795404

VASP's OUTCAR for polymorph S1409, relaxed in r2SCAN+D3(BJ)
  FREE ENERGIE OF THE ION-ELECTRON SYSTEM (eV)
  ---------------------------------------------------
  free  energy   TOTEN  =      -502.05124655 eV
  energy  without entropy=     -502.05124655  energy(sigma->0) =     -502.05124655
 Edisp (eV)   -6.22073
  in kB      -4.38069    -4.35519    -4.16314    -0.01957    -0.01470    -0.02293
  external pressure =       -4.30 kB  Pullay stress =        0.00 kB
 VOLUME and BASIS-vectors are now :
 -----------------------------------------------------------------------------
  energy-cutoff  :      600.00
  volume of cell :     1135.98
      direct lattice vectors                 reciprocal lattice vectors
    10.462584013  0.000192293 -0.000046260     0.095579576 -0.053306016 -0.019514976
     5.228034761  9.373510610  0.001477952    -0.000002046  0.106687802 -0.019313203
     3.534615396  2.096999827 11.583633710     0.000000382 -0.000013825  0.086331083
  length of vectors
    10.462584014 10.732895732 12.291114034     0.111165737  0.108421801  0.086331084

VASP's OUTCAR for polymorph S1409, relaxed in r2SCAN+D4
  FREE ENERGIE OF THE ION-ELECTRON SYSTEM (eV)
  ---------------------------------------------------
  free  energy   TOTEN  =      -500.94201343 eV
  energy  without entropy=     -500.94201343  energy(sigma->0) =     -500.94201343
  Edisp (eV):   -5.04123
  in kB      -4.62784    -4.60522    -4.20718    -0.03134    -0.01423    -0.00440
  external pressure =       -4.48 kB  Pullay stress =        0.00 kB
 VOLUME and BASIS-vectors are now :
 -----------------------------------------------------------------------------
  energy-cutoff  :      600.00
  volume of cell :     1149.95
      direct lattice vectors                 reciprocal lattice vectors
    10.475906918  0.000806284  0.000521759     0.095462186 -0.053183352 -0.019353730
     5.235241235  9.396410379  0.001806967    -0.000007238  0.106431334 -0.019149258
     3.539865241  2.102312762 11.683289988    -0.000004262 -0.000014086  0.085596155
  length of vectors
    10.475906962 10.756406559 12.387478752     0.110977767  0.108140293  0.085596156

VASP's OUTCAR for polymorph S2152, relaxed in r2SCAN+D3(BJ)
  FREE ENERGIE OF THE ION-ELECTRON SYSTEM (eV)
  ---------------------------------------------------
  free  energy   TOTEN  =      -502.05439994 eV
  energy  without entropy=     -502.05439994  energy(sigma->0) =     -502.05439994
 Edisp (eV)   -6.22371
  in kB      -3.68399    -3.73837    -3.67495     0.03113     0.00217    -0.03519
  external pressure =       -3.70 kB  Pullay stress =        0.00 kB
 VOLUME and BASIS-vectors are now :
 -----------------------------------------------------------------------------
  energy-cutoff  :      600.00
  volume of cell :     1135.36
      direct lattice vectors                 reciprocal lattice vectors
    10.473964461 -0.000013070 -0.000486649     0.095472995 -0.053348369 -0.038109937
     5.228389505  9.355959024  0.001176989    -0.000000305  0.106885108 -0.009429117
     5.195893688  1.022097326 11.585962673     0.000004010 -0.000013099  0.086310700
  length of vectors
    10.473964472 10.717743580 12.738780367     0.115816702  0.107300208  0.086310701

VASP's OUTCAR for polymorph S2152, relaxed in r2SCAN+D4
  FREE ENERGIE OF THE ION-ELECTRON SYSTEM (eV)
  ---------------------------------------------------
  free  energy   TOTEN  =      -500.94249761 eV
  energy  without entropy=     -500.94249761  energy(sigma->0) =     -500.94249761
  Edisp (eV):   -5.03891
  in kB      -4.04617    -4.06642    -3.81893     0.03923    -0.02634    -0.02064
  external pressure =       -3.98 kB  Pullay stress =        0.00 kB
 VOLUME and BASIS-vectors are now :
 -----------------------------------------------------------------------------
  energy-cutoff  :      600.00
  volume of cell :     1150.37
      direct lattice vectors                 reciprocal lattice vectors
    10.488265973 -0.000258079 -0.000766724     0.095340577 -0.053207795 -0.037741165
     5.235309954  9.378626188  0.003218165     0.000001939  0.106627556 -0.009366059
     5.202656475  1.027156127 11.694698797     0.000006250 -0.000032830  0.085508932
  length of vectors
    10.488266004 10.740908241 12.840898101     0.115521819  0.107038118  0.085508939

VASP's OUTCAR for polymorph S2152, relaxed in r2SCAN+rVV10
  FREE ENERGIE OF THE ION-ELECTRON SYSTEM (eV)
  ---------------------------------------------------
  free  energy   TOTEN  =      -480.52533129 eV
  energy  without entropy=     -480.52533129  energy(sigma->0) =     -480.52533129
  in kB      -3.59956    -3.59857    -3.70918     0.03102    -0.01965    -0.03788
  external pressure =       -3.64 kB  Pullay stress =        0.00 kB
 VOLUME and BASIS-vectors are now :
 -----------------------------------------------------------------------------
  energy-cutoff  :      600.00
  volume of cell :     1128.55
      direct lattice vectors                 reciprocal lattice vectors
    10.469094262 -0.002773709 -0.003243262     0.095493213 -0.053453785 -0.038321815
     5.228446186  9.338808810  0.002255680     0.000025453  0.107068059 -0.009404965
     5.197858825  1.012464207 11.540168443     0.000026833 -0.000035951  0.086644916
  length of vectors
    10.469095132 10.702803586 12.697177160     0.115951811  0.107480339  0.086644928

VASP's OUTCAR for polymorph S2313, relaxed in r2SCAN+D3(BJ)
  FREE ENERGIE OF THE ION-ELECTRON SYSTEM (eV)
  ---------------------------------------------------
  free  energy   TOTEN  =      -502.04865522 eV
  energy  without entropy=     -502.04865520  energy(sigma->0) =     -502.04865521
 Edisp (eV)   -6.22405
  in kB      -3.78400    -3.85504    -3.70141     0.03549    -0.01790     0.00922
  external pressure =       -3.78 kB  Pullay stress =        0.00 kB
 VOLUME and BASIS-vectors are now :
 -----------------------------------------------------------------------------
  energy-cutoff  :      600.00
  volume of cell :     1135.28
      direct lattice vectors                 reciprocal lattice vectors
    10.471197368 -0.001936362 -0.000524495     0.095488818 -0.053103351 -0.028435344
     5.201418176  9.353863249 -0.001554752     0.000018307  0.106892674 -0.029151419
     5.208170770  3.159611521 11.588961495     0.000004324  0.000011937  0.086283811
  length of vectors
    10.471197560 10.702780534 13.092448826     0.112901059  0.110796432  0.086283812

VASP's OUTCAR for polymorph S2313, relaxed in r2SCAN+D4
  FREE ENERGIE OF THE ION-ELECTRON SYSTEM (eV)
  ---------------------------------------------------
  free  energy   TOTEN  =      -500.93736322 eV
  energy  without entropy=     -500.93736322  energy(sigma->0) =     -500.93736322
  Edisp (eV):   -5.04548
  in kB      -3.93008    -3.99941    -3.75704     0.04019    -0.02722     0.00674
  external pressure =       -3.90 kB  Pullay stress =        0.00 kB
 VOLUME and BASIS-vectors are now :
 -----------------------------------------------------------------------------
  energy-cutoff  :      600.00
  volume of cell :     1148.78
      direct lattice vectors                 reciprocal lattice vectors
    10.484144523 -0.001724891 -0.003260890     0.095364651 -0.052984039 -0.028158031
     5.208040420  9.374079768 -0.000484792     0.000008551  0.106670891 -0.028933810
     5.211654958  3.169519257 11.686674028     0.000026610 -0.000010359  0.085558487
  length of vectors
    10.484145172 10.723668064 13.182774729     0.112670315  0.110525311  0.085558492

VASP's OUTCAR for polymorph S2313, relaxed in r2SCAN+rVV10
  FREE ENERGIE OF THE ION-ELECTRON SYSTEM (eV)
  ---------------------------------------------------
  free  energy   TOTEN  =      -480.51957386 eV
  energy  without entropy=     -480.51957385  energy(sigma->0) =     -480.51957386
  in kB      -4.63436    -4.71092    -4.09287    -0.05711     0.00122     0.07723
  external pressure =       -4.48 kB  Pullay stress =        0.00 kB
 VOLUME and BASIS-vectors are now :
 -----------------------------------------------------------------------------
  energy-cutoff  :      600.00
  volume of cell :     1132.54
      direct lattice vectors                 reciprocal lattice vectors
    10.474386742 -0.006525423  0.004054077     0.095448847 -0.053205414 -0.028447818
     5.210557501  9.347829030 -0.000471154     0.000077943  0.106931789 -0.029262420
     5.208416583  3.160735956 11.563948130    -0.000033459  0.000023009  0.086484437
  length of vectors
    10.474389559 10.701953899 13.070682899     0.112918452  0.110863443  0.086484446

VASP's OUTCAR for MnCl2, relaxed in r2SCAN+D3(BJ)
  FREE ENERGIE OF THE ION-ELECTRON SYSTEM (eV)
  ---------------------------------------------------
  free  energy   TOTEN  =       -33.7282060494 eV
  energy  without entropy=      -33.7282060494  energy(sigma->0) =      -33.72820605
 Edisp (eV)   -0.35407
  in kB      -5.26401    -5.26401    -5.04082     0.00000    -0.00000    -0.00000
  external pressure =       -5.19 kB  Pullay stress =        0.00 kB
 VOLUME and BASIS-vectors are now :
 -----------------------------------------------------------------------------
  energy-cutoff  :      600.00
  volume of cell :       67.77
      direct lattice vectors                 reciprocal lattice vectors
    -1.836041857  3.180117781  0.000000000    -0.272324946  0.157226881  0.057435817
     1.836041857  3.180117781  0.000000000     0.272324946  0.157226881 -0.114871634
    -1.836041857 -1.060039260 -5.803579542     0.000000000  0.000000000 -0.172307451
  length of vectors
     3.672083713  3.672083713  6.178694720     0.319656130  0.334778525  0.172307451

VASP's OUTCAR for MnCl2, relaxed in r2SCAN+D4
  FREE ENERGIE OF THE ION-ELECTRON SYSTEM (eV)
  ---------------------------------------------------
  free  energy   TOTEN  =       -33.6564475710 eV
  energy  without entropy=      -33.6564475710  energy(sigma->0) =      -33.65644757
  Edisp (eV):   -0.27790
  in kB      -5.53600    -5.53600    -5.34721     0.00000    -0.00000    -0.00000
  external pressure =       -5.47 kB  Pullay stress =        0.00 kB
 VOLUME and BASIS-vectors are now :
 -----------------------------------------------------------------------------
  energy-cutoff  :      600.00
  volume of cell :       68.69
      direct lattice vectors                 reciprocal lattice vectors
    -1.839684531  3.186427078  0.000000000    -0.271785728  0.156915563  0.056893230
     1.839684531  3.186427078  0.000000000     0.271785728  0.156915563 -0.113786461
    -1.839684531 -1.062142359 -5.858927885     0.000000000  0.000000000 -0.170679691
  length of vectors
     3.679369062  3.679369062  6.232144216     0.318946415  0.333822310  0.170679691

VASP's OUTCAR for CuCl2, relaxed in r2SCAN+D3(BJ)
  FREE ENERGIE OF THE ION-ELECTRON SYSTEM (eV)
  ---------------------------------------------------
  free  energy   TOTEN  =       -25.5018650515 eV
  energy  without entropy=      -25.5018650515  energy(sigma->0) =      -25.50186505
 Edisp (eV)   -0.34386
  in kB      -2.96918    -3.26123    -3.02112     0.00000    -0.00000    -0.09052
  external pressure =       -3.08 kB  Pullay stress =        0.00 kB
 VOLUME and BASIS-vectors are now :
 -----------------------------------------------------------------------------
  energy-cutoff  :      600.00
  volume of cell :       63.95
      direct lattice vectors                 reciprocal lattice vectors
     0.000000000 -3.298009590  0.000000000    -0.147728920 -0.303213187 -0.080367390
    -3.389659050  1.649004795  0.009340501    -0.294976162  0.000000000  0.014066025
    -0.272762066  1.649004795 -5.720045850    -0.000481679  0.000000000 -0.174800804
  length of vectors
     3.298009590  3.769494998  5.959239925     0.346728984  0.295311343  0.174801468

VASP's OUTCAR for CuCl2, relaxed in r2SCAN+D4
  FREE ENERGIE OF THE ION-ELECTRON SYSTEM (eV)
  ---------------------------------------------------
  free  energy   TOTEN  =       -25.4489328349 eV
  energy  without entropy=      -25.4489328349  energy(sigma->0) =      -25.44893283
  Edisp (eV):   -0.28696
  in kB      -3.11653    -3.29241    -3.06931     0.00000     0.00000    -0.16552
  external pressure =       -3.16 kB  Pullay stress =        0.00 kB
 VOLUME and BASIS-vectors are now :
 -----------------------------------------------------------------------------
  energy-cutoff  :      600.00
  volume of cell :       64.76
      direct lattice vectors                 reciprocal lattice vectors
     0.000000000 -3.299876383  0.000000000    -0.147020690 -0.303041655 -0.080117751
    -3.409155489  1.649938191  0.015182550    -0.293267754  0.000000000  0.013477661
    -0.264501791  1.649938191 -5.755438200    -0.000773625  0.000000000 -0.173713163
  length of vectors
     3.299876383  3.787461906  5.993106549     0.346219846  0.293577286  0.173714886

VASP's OUTCAR for ZnCl2, relaxed in r2SCAN+D3(BJ)
  FREE ENERGIE OF THE ION-ELECTRON SYSTEM (eV)
  ---------------------------------------------------
  free  energy   TOTEN  =       -50.7646403979 eV
  energy  without entropy=      -50.7646403979  energy(sigma->0) =      -50.76464040
 Edisp (eV)   -0.60303
  in kB      -0.54653    -0.54653    -0.32717     0.00000     0.00000     0.00000
  external pressure =       -0.47 kB  Pullay stress =        0.00 kB
 VOLUME and BASIS-vectors are now :
 -----------------------------------------------------------------------------
  energy-cutoff  :      600.00
  volume of cell :      142.77
      direct lattice vectors                 reciprocal lattice vectors
     3.668383604  0.000000000  0.000000000     0.272599626  0.000000000  0.000000000
     0.000000000  3.668383604  0.000000000     0.000000000  0.272599626  0.000000000
     0.000000000  0.000000000 10.609578694     0.000000000  0.000000000  0.094254450
  length of vectors
     3.668383604  3.668383604 10.609578694     0.272599626  0.272599626  0.094254450

VASP's OUTCAR for ZnCl2, relaxed in r2SCAN+D4
  FREE ENERGIE OF THE ION-ELECTRON SYSTEM (eV)
  ---------------------------------------------------
  free  energy   TOTEN  =       -50.6519222311 eV
  energy  without entropy=      -50.6519222311  energy(sigma->0) =      -50.65192223
  Edisp (eV):   -0.48518
  in kB      -0.43859    -0.43859    -0.19992     0.00000    -0.00000     0.00000
  external pressure =       -0.36 kB  Pullay stress =        0.00 kB
 VOLUME and BASIS-vectors are now :
 -----------------------------------------------------------------------------
  energy-cutoff  :      600.00
  volume of cell :      144.09
      direct lattice vectors                 reciprocal lattice vectors
     3.672747669  0.000000000  0.000000000     0.272275716  0.000000000  0.000000000
     0.000000000  3.672747669  0.000000000     0.000000000  0.272275716  0.000000000
     0.000000000  0.000000000 10.682023850     0.000000000  0.000000000  0.093615219
  length of vectors
     3.672747669  3.672747669 10.682023850     0.272275716  0.272275716  0.093615219

VASP's OUTCAR for NiCl2, relaxed in r2SCAN+D3(BJ)
  FREE ENERGIE OF THE ION-ELECTRON SYSTEM (eV)
  ---------------------------------------------------
  free  energy   TOTEN  =       -28.5125352363 eV
  energy  without entropy=      -28.5125352363  energy(sigma->0) =      -28.51253524
 Edisp (eV)   -0.34446
  in kB      -8.96700    -8.96700    -9.06204    -0.00000     0.00000     0.00000
  external pressure =       -9.00 kB  Pullay stress =        0.00 kB
 VOLUME and BASIS-vectors are now :
 -----------------------------------------------------------------------------
  energy-cutoff  :      600.00
  volume of cell :       59.14
      direct lattice vectors                 reciprocal lattice vectors
     3.452542930  0.000000000  0.000000000     0.289641583  0.167224646  0.000000000
    -1.726271465  2.989989885  0.000000000     0.000000000  0.334449292  0.000000000
     0.000000000  0.000000000  5.729305890     0.000000000  0.000000000  0.174541213
  length of vectors
     3.452542930  3.452542930  5.729305890     0.334449292  0.334449292  0.174541213

VASP's OUTCAR for NiCl2, relaxed in r2SCAN+D4
  FREE ENERGIE OF THE ION-ELECTRON SYSTEM (eV)
  ---------------------------------------------------
  free  energy   TOTEN  =       -28.4619870744 eV
  energy  without entropy=      -28.4619870744  energy(sigma->0) =      -28.46198707
  Edisp (eV):   -0.29091
  in kB      -8.88162    -8.88162    -8.99769    -0.00000     0.00000     0.00000
  external pressure =       -8.92 kB  Pullay stress =        0.00 kB
 VOLUME and BASIS-vectors are now :
 -----------------------------------------------------------------------------
  energy-cutoff  :      600.00
  volume of cell :       59.67
      direct lattice vectors                 reciprocal lattice vectors
     3.456078132  0.000000000  0.000000000     0.289345310  0.167053593  0.000000000
    -1.728039066  2.993051460  0.000000000     0.000000000  0.334107186  0.000000000
     0.000000000  0.000000000  5.768453159     0.000000000  0.000000000  0.173356699
  length of vectors
     3.456078132  3.456078132  5.768453159     0.334107186  0.334107186  0.173356699

VASP's OUTCAR for CuCl, relaxed in r2SCAN+D3(BJ)
  FREE ENERGIE OF THE ION-ELECTRON SYSTEM (eV)
  ---------------------------------------------------
  free  energy   TOTEN  =       -18.27138652 eV
  energy  without entropy=      -18.27138652  energy(sigma->0) =      -18.27138652
 Edisp (eV)   -0.28165
  in kB      -4.74005    -4.74005    -4.74005     0.00000    -0.00000    -0.00000
  external pressure =       -4.74 kB  Pullay stress =        0.00 kB
 VOLUME and BASIS-vectors are now :
 -----------------------------------------------------------------------------
  energy-cutoff  :      600.00
  volume of cell :       37.53
      direct lattice vectors                 reciprocal lattice vectors
    -0.000000000  2.657430896  2.657430896    -0.188151647  0.188151647  0.188151647
     2.657430896 -0.000000000  2.657430896     0.188151647 -0.188151647  0.188151647
     2.657430896  2.657430896 -0.000000000     0.188151647  0.188151647 -0.188151647
  length of vectors
     3.758174814  3.758174814  3.758174814     0.325888212  0.325888212  0.325888212

VASP's OUTCAR for CuCl, relaxed in r2SCAN+D4
  FREE ENERGIE OF THE ION-ELECTRON SYSTEM (eV)
  ---------------------------------------------------
  free  energy   TOTEN  =       -18.21752353 eV
  energy  without entropy=      -18.21752353  energy(sigma->0) =      -18.21752353
  Edisp (eV):   -0.22592
  in kB      -6.60366    -6.60366    -6.60366     0.00000     0.00000     0.00000
  external pressure =       -6.60 kB  Pullay stress =        0.00 kB
 VOLUME and BASIS-vectors are now :
 -----------------------------------------------------------------------------
  energy-cutoff  :      600.00
  volume of cell :       37.83
      direct lattice vectors                 reciprocal lattice vectors
     0.000000000  2.664467299  2.664467299    -0.187654771  0.187654771  0.187654771
     2.664467299 -0.000000000  2.664467299     0.187654771 -0.187654771  0.187654771
     2.664467299  2.664467299 -0.000000000     0.187654771  0.187654771 -0.187654771
  length of vectors
     3.768125790  3.768125790  3.768125790     0.325027597  0.325027597  0.325027597

VASP's OUTCAR for CuCl, relaxed in r2SCAN+rVV10
  FREE ENERGIE OF THE ION-ELECTRON SYSTEM (eV)
  ---------------------------------------------------
  free  energy   TOTEN  =       -17.4267703414 eV
  energy  without entropy=      -17.4267703414  energy(sigma->0) =      -17.42677034
  in kB       -5.6607925     -5.6607925     -5.6607925     -0.0000000     -0.0000000      0.0000000
  external PRESSURE =      -5.6607925 kB  Pullay stress =       0.0000000 kB
 VOLUME and BASIS-vectors are now :
 -----------------------------------------------------------------------------
  energy-cutoff  :      600.00
  volume of cell :       37.67
      direct lattice vectors                 reciprocal lattice vectors
     0.000000000  2.660668088  2.660668088    -0.187922726  0.187922726  0.187922726
     2.660668088  0.000000000  2.660668088     0.187922726 -0.187922726  0.187922726
     2.660668088  2.660668088  0.000000000     0.187922726  0.187922726 -0.187922726
  length of vectors
     3.762752895  3.762752895  3.762752895     0.325491709  0.325491709  0.325491709

VASP's OUTCAR for Cl2 gas, relaxed in r2SCAN+D3(BJ)
  FREE ENERGIE OF THE ION-ELECTRON SYSTEM (eV)
  ---------------------------------------------------
  free  energy   TOTEN  =       -12.08187564 eV
  energy  without entropy=      -12.08187564  energy(sigma->0) =      -12.08187564
 Edisp (eV)   -0.00716
  in kB      -0.02154    -0.02442    -0.03012    -0.00036    -0.00415    -0.00034
  external pressure =       -0.03 kB  Pullay stress =        0.00 kB
 VOLUME and BASIS-vectors are now :
 -----------------------------------------------------------------------------
  energy-cutoff  :      600.00
  volume of cell :     1809.25
      direct lattice vectors                 reciprocal lattice vectors
    11.042040000 -0.000000000  0.000000000     0.090562976 -0.000000000 -0.000000000
     0.000000000 12.307300000 -0.000000000     0.000000000  0.081252590 -0.000000000
     0.000000000  0.000000000 13.313300000     0.000000000  0.000000000  0.075112857
  length of vectors
    11.042040000 12.307300000 13.313300000     0.090562976  0.081252590  0.075112857

VASP's OUTCAR for Cl2 gas, relaxed in r2SCAN+D4
  FREE ENERGIE OF THE ION-ELECTRON SYSTEM (eV)
  ---------------------------------------------------
  free  energy   TOTEN  =       -12.08106553 eV
  energy  without entropy=      -12.08106553  energy(sigma->0) =      -12.08106553
  Edisp (eV):   -0.00635
  in kB      -0.02148    -0.02440    -0.03015    -0.00036    -0.00411    -0.00034
  external pressure =       -0.03 kB  Pullay stress =        0.00 kB
 VOLUME and BASIS-vectors are now :
 -----------------------------------------------------------------------------
  energy-cutoff  :      600.00
  volume of cell :     1809.25
      direct lattice vectors                 reciprocal lattice vectors
    11.042040000  0.000000000  0.000000000     0.090562976 -0.000000000 -0.000000000
     0.000000000 12.307300000  0.000000000     0.000000000  0.081252590 -0.000000000
     0.000000000  0.000000000 13.313300000     0.000000000  0.000000000  0.075112857
  length of vectors
    11.042040000 12.307300000 13.313300000     0.090562976  0.081252590  0.075112857

VASP's OUTCAR for Cl2 gas, relaxed in r2SCAN+rVV10
  FREE ENERGIE OF THE ION-ELECTRON SYSTEM (eV)
  ---------------------------------------------------
  free  energy   TOTEN  =       -11.4482615414 eV
  energy  without entropy=      -11.4482615414  energy(sigma->0) =      -11.44826154
  in kB       -0.0217731     -0.0274527     -0.0383409     -0.0004803     -0.0088236     -0.0005438
  external PRESSURE =      -0.0291889 kB  Pullay stress =       0.0000000 kB
 VOLUME and BASIS-vectors are now :
 -----------------------------------------------------------------------------
  energy-cutoff  :      600.00
  volume of cell :     1809.25
      direct lattice vectors                 reciprocal lattice vectors
    11.042040000  0.000000000  0.000000000     0.090562976 -0.000000000 -0.000000000
     0.000000000 12.307300000 -0.000000000     0.000000000  0.081252590  0.000000000
     0.000000000 -0.000000000 13.313300000     0.000000000  0.000000000  0.075112857
  length of vectors
    11.042040000 12.307300000 13.313300000     0.090562976  0.081252590  0.075112857
